# Thermal expansion and heat capacity: LiAgH2O2, polymorph S3

The nominal charges in LiAgH2O2 are Li +1, Ag +1, H +1 and O -2.

Thermal expansion and heat capacity of polymorph S3, from harmonic phonons in the learned potential
| At 300 K | Value | Error bar | The bar covers |
| --- | --- | --- | --- |
| Volume expansion, first order (10⁻⁶/K) | 60.7 | ±16.0 | supercell, mesh and strain; the two theories; the potential against DFT |
| Volume expansion, quasi-harmonic over volume (10⁻⁶/K) | 76.4 | ±15.7 | the two theories; the fit's range; the potential against DFT |
| Grüneisen parameter, αBV/Cv | 0.75 | ±0.19 | supercell, mesh and strain; the two theories; the potential against DFT |
| Cp (J/(K mol of atoms)) | 15.76 | ±0.12 | supercell, mesh and strain; the expansion's bar |
| Vibrational entropy (J/(K mol of atoms)) | 17.89 | ±0.25 | supercell, mesh and strain; the potential against DFT |
| Static bulk modulus (GPa) | 32.9 | ±0.6 | supercell, mesh and strain; the potential against DFT |
| Bulk modulus, quasi-harmonic over volume (GPa) | 26.4 | ±0.5 | the fit's range; the potential against DFT |
| Cp (J/(g K)) | 0.635 | ±0.005 | supercell, mesh and strain; the expansion's bar |
| Debye temperature of the hot limit, from the mean square frequency (K) | 2458 | not calculated | nothing |

Linear expansion of S3 at 300 K, to first order (10⁻⁶/K)
| Run | Along a | Along b | Along c | Least principal value | Middle | Greatest |
| --- | --- | --- | --- | --- | --- | --- |
| Main | 6.0 | 8.0 | 55.8 | −4.7 | 8.0 | 57.4 |
| Repeated with other settings | 7.4 | 9.9 | 56.2 | −4.7 | 9.9 | 58.5 |

Against temperature
| T (K) | Volume expansion, first order (10⁻⁶/K) | Volume expansion, quasi-harmonic over volume (10⁻⁶/K) | Cp, first order (J/(g K)) | Bulk modulus, quasi-harmonic over volume (GPa) |
| --- | --- | --- | --- | --- |
| 100 | 33.0 | 36.8 | 0.280 | 29.4 |
| 200 | 50.8 | 59.7 | 0.493 | 28.0 |
| 300 | 60.7 | 76.4 | 0.635 | 26.4 |
| 400 | 66.4 | 90.8 | 0.726 | 24.6 |

Sources of the error bar on the first-order volume expansion of S3, added in quadrature
| Source | Arithmetic | Change (10⁻⁶/K) |
| --- | --- | --- |
| supercell, mesh and strain | 63.69 − 60.73 | 2.96 |
| the two theories | 76.36 − 60.73 | 15.63 |
| the potential against DFT | 60.73 × (1.02²/1.02 − 1) | 1.21 |

Limits and warnings
No bar covers anharmonicity beyond the quasi-harmonic level or the functional's error. The test against DFT enters only as overall ratios of the forces in a fixed cell, and strains nothing, so the potential's error can be far over these bars, most of all in the bulk modulus.
In S3 49% of the rms force at 100 K isn't harmonic, so its values at that temperature and above are rough.
No separate long-range electric term is added to the phonons, so the splitting of longitudinal from transverse optical modes is missing at Γ and rough near it.
Values above room temperature assume that the phase survives.

Wall time and hardware
The relaxation and the phonons at rest, under strain and at each volume, with their tests, in the learned potential, for S3 (24 atoms in the cell): 32 s on one H100 and 20 CPU cores, both shared with up to five other calculations.
